# Phonons of SiSe2 in DFT: Fe3Si4Se12F

Calculated with VASP (r²SCAN+rVV10) and phonopy.

## The displacements

| Run | Atom | Displacement (Å) | Energy above the undisplaced cell (meV) | Restoring force over displacement (eV/Å²) | Electronic steps |
| --- | --- | --- | --- | --- | --- |
| 1 | Si 1 | −0.0088 −0.0145 −0.0106 | 2.92 | 15.805 | 10 |
| 2 | Si 1 | −0.0088 0.0145 −0.0106 | 3.66 | 18.187 | 10 |
| 3 | Si 1 | 0.0047 0.0000 −0.0194 | 2.50 | 13.981 | 10 |
| 4 | Se 17 | −0.0088 −0.0145 −0.0106 | 1.51 | 10.598 | 10 |
| 5 | Se 17 | −0.0088 0.0145 −0.0106 | 1.76 | 9.725 | 10 |
| 6 | Se 17 | 0.0047 0.0000 −0.0194 | 0.86 | 3.619 | 10 |
| 7 | Se 33 | −0.0088 −0.0145 −0.0106 | 1.99 | 7.928 | 10 |
| 8 | Se 33 | −0.0088 0.0145 −0.0106 | 1.13 | 12.183 | 10 |
| 9 | Se 33 | 0.0047 0.0000 −0.0194 | 2.57 | 12.332 | 10 |
| 10 | Si 1 | 0.0088 0.0145 0.0106 | 3.43 | 15.935 | 10 |
| 11 | Si 1 | 0.0088 −0.0145 0.0106 | 3.60 | 18.089 | 10 |
| 12 | Si 1 | −0.0047 0.0000 0.0194 | 3.24 | 14.727 | 10 |
| 13 | Se 17 | 0.0088 0.0145 0.0106 | 2.68 | 10.344 | 10 |
| 14 | Se 17 | 0.0088 −0.0145 0.0106 | 2.12 | 9.672 | 10 |
| 15 | Se 17 | −0.0047 0.0000 0.0194 | 0.58 | 3.603 | 10 |
| 16 | Se 33 | 0.0088 0.0145 0.0106 | 1.18 | 7.920 | 10 |
| 17 | Se 33 | 0.0088 −0.0145 0.0106 | 3.68 | 11.911 | 10 |
| 18 | Se 33 | −0.0047 0.0000 0.0194 | 2.22 | 11.643 | 10 |

## The run that the report quotes

```
DAV:   4    -0.616051160642E+03    0.14387E-01   -0.14655E-01   368   0.739E-01    0.394E-01
DAV:   5    -0.616049571326E+03    0.15893E-02   -0.11890E-02   400   0.246E-01    0.848E-02
DAV:   6    -0.616049708738E+03   -0.13741E-03   -0.10008E-03   432   0.618E-02    0.624E-02
DAV:   7    -0.616049678908E+03    0.29831E-04   -0.50756E-05   416   0.157E-02    0.379E-02
DAV:   8    -0.616049677643E+03    0.12650E-05   -0.16302E-05   400   0.745E-03    0.186E-02
DAV:   9    -0.616049675505E+03    0.21377E-05   -0.66081E-06   368   0.484E-03    0.536E-03
DAV:  10    -0.616049676432E+03   -0.92644E-06   -0.12128E-06   224   0.226E-03
   1 F= -.61604968E+03 E0= -.61604968E+03  d E =-.103267E-11
```

```
  FREE ENERGIE OF THE ION-ELECTRON SYSTEM (eV)
  ---------------------------------------------------
  free  energy   TOTEN  =      -616.04967643 eV

  energy  without entropy=     -616.04967643  energy(sigma->0) =     -616.04967643
 POSITION                                       TOTAL-FORCE (eV/Angst)
 -----------------------------------------------------------------------------------
     -2.22456     -5.24644    -14.27336         0.038643     -0.005359     -0.310005
     -3.66751     -5.24644     -8.31045         0.003762     -0.005362     -0.006398
     -3.66751      3.01656     -8.31045         0.005486     -0.009076     -0.017020
     -2.21985      3.01656    -14.29280         0.008354     -0.010616     -0.015616
     -2.74145      7.14806    -18.71265        -0.006727     -0.005074      0.014829
     -4.18910      7.14806    -12.73029        -0.006710     -0.015281      0.010015
     -4.18910     -1.11494    -12.73029        -0.003797     -0.007417      0.010731
     -2.74145     -1.11494    -18.71265        -0.008138     -0.012290      0.014489
     -4.91293      5.24644     -9.73911        -0.005332      0.008552      0.018718
     -3.46528      5.24644    -15.72147        -0.004333      0.010778      0.014910
     -3.46528     -3.01656    -15.72147         0.011937     -0.003847      0.024639
     -4.91293     -3.01656     -9.73911        -0.007611      0.011857      0.015470
     -4.39134     -7.14806     -5.31927         0.000302      0.020311      0.007730
     -2.94368     -7.14806    -11.30162        -0.013920     -0.029664      0.004571
     -2.94368      1.11494    -11.30162         0.005072      0.007714     -0.013372
     -4.39134      1.11494     -5.31927         0.005639      0.010852     -0.013226
     -1.33331     -3.23257    -14.92742        -0.072368     -0.064672      0.030953
     -2.78097     -3.23257     -8.94506        -0.038329     -0.015174     -0.004305
     -2.78097      5.03043     -8.94506        -0.040071     -0.013850     -0.003324
     -1.33331      5.03043    -14.92742        -0.041581     -0.013830     -0.002194
     -3.62799      0.89893    -18.07803         0.041868     -0.014252      0.002448
     -5.07565      0.89893    -12.09568         0.040032     -0.014148      0.003133
     -0.06160      0.89893     -6.06207         0.044422     -0.006150      0.004152
      1.38606      0.89893    -12.04443         0.039411     -0.016814     -0.000259
     -5.79948      3.23257     -9.10450         0.039888      0.013996      0.002676
     -4.35182      3.23257    -15.08685         0.039026      0.014412      0.003367
     -4.35182     -5.03043    -15.08685         0.045333      0.012654      0.024729
     -5.79948     -5.03043     -9.10450         0.040836      0.013243      0.002013
     -3.50480     -0.89893     -5.95388        -0.041035      0.013989     -0.001857
     -2.05714     -0.89893    -11.93624        -0.040266      0.015175     -0.003328
     -7.07119     -0.89893    -17.96984        -0.037882      0.021944     -0.001114
     -8.51885     -0.89893    -11.98749        -0.039036      0.014868     -0.003229
     -6.19554      1.12547    -21.05279        -0.075083      0.103856      0.027779
     -7.64320      1.12547    -15.07043        -0.042006      0.058262     -0.012981
     -2.62915      1.12547     -9.03683        -0.045116      0.058372     -0.004174
     -1.18149      1.12547    -15.01918        -0.045306      0.058385     -0.003848
     -5.22747      5.25697    -12.00391         0.046236      0.061165      0.002224
     -3.77981      5.25697    -17.98627         0.044468      0.057034      0.005283
     -3.77981     -3.00603    -17.98627         0.043986      0.059382      0.001828
     -5.22747     -3.00603    -12.00391         0.044862      0.056450      0.005148
     -0.93725     -1.12547     -2.97913         0.044843     -0.058997      0.003472
      0.51041     -1.12547     -8.96149         0.044162     -0.057744      0.005088
     -4.50364     -1.12547    -14.99509         0.041172     -0.054651      0.005287
     -5.95130     -1.12547     -9.01273         0.045015     -0.059085      0.003485
     -1.90532     -5.25697    -12.02801        -0.015101     -0.035448      0.163229
     -3.35297     -5.25697     -6.04565        -0.045172     -0.058012     -0.008665
     -3.35297      3.00603     -6.04565        -0.044811     -0.058750     -0.003364
     -1.90532      3.00603    -12.02801        -0.045023     -0.057685     -0.004117
 -----------------------------------------------------------------------------------
    total drift:                               -0.000047     -0.000035      0.000011
```

## Frequencies at the wave vectors that the supercell holds, in THz

(0.000, 0.500, 0.500): 0.98 0.98 1.35 1.35 1.60 1.60 2.18 2.18 2.42 2.42 2.86 2.86 3.66 3.66 3.75 3.75 4.38 4.38 5.33 5.33 6.30 6.30 7.13 7.13 10.47 10.47 11.19 11.19 12.38 12.38 13.11 13.11 13.83 13.83 14.78 14.78

(0.500, 0.000, 0.500): 1.28 1.28 1.62 1.62 1.67 1.67 2.29 2.29 2.79 2.79 3.14 3.14 3.17 3.17 4.17 4.17 4.25 4.25 4.76 4.76 6.30 6.30 7.11 7.11 10.55 10.55 11.26 11.26 12.42 12.42 13.06 13.06 14.39 14.39 14.58 14.58

(0.500, 0.500, 0.000): 1.38 1.38 1.58 1.58 2.12 2.12 2.22 2.22 2.31 2.31 3.00 3.00 3.39 3.39 4.03 4.03 4.31 4.31 4.76 4.76 6.34 6.34 7.13 7.13 10.55 10.55 11.24 11.24 12.36 12.36 13.50 13.50 13.96 13.96 14.95 14.95

Further known sources of error: the mesh of k-points or wave vectors.
